# Local structure and the atoms' vibrations: Na4SrTe2F2, polymorph S202

The nominal charges in Na4SrTe2F2 are Na +1, Sr +2, Te -2 and F -1.

Local structure and the atoms' vibrations of polymorph S202: near contacts, from the learned potential's harmonic phonons
| Pair | Contacts in the primitive cell | Mean length (Å) | Static variance (Å²) | Thermal σ² at 20 K (Å²) | At 300 K | Range of lengths (Å) | Range of σ² at 300 K |
| --- | --- | --- | --- | --- | --- | --- | --- |
| Na–F | 32 | 2.344 | 0.0057 | 0.0081 | 0.0203 | 2.169 to 2.489 | 0.0085 to 0.0326 |
| Sr–F | 8 | 2.429 | 0.0041 | 0.0042 | 0.0083 | 2.310 to 2.564 | 0.0051 to 0.0142 |
| Te–F | 64 | 4.091 | 0.0282 | 0.0059 | 0.0195 | 3.704 to 4.586 | 0.0165 to 0.0223 |
| Na–Te from 3.07 Å | 63 | 3.324 | 0.0196 | 0.0073 | 0.0306 | 3.071 to 3.588 | 0.0169 to 0.0507 |
| Na–Te from 3.84 Å | 1 | 3.842 | 0.0000 | 0.0081 | 0.0402 | 3.842 to 3.842 | 0.0402 to 0.0402 |
| Sr–Te | 16 | 3.287 | 0.0016 | 0.0027 | 0.0103 | 3.238 to 3.370 | 0.0090 to 0.0128 |

The atoms' vibrations in S202, where β is the reduced partition function ratio for a nominal isotope one unit heavier than the element's mean mass
| Element | Kinetic energy at 300 K (meV) | Mean force constant (N/m) | 1000 ln β per mass unit at 300 K | At 600 K |
| --- | --- | --- | --- | --- |
| F | 42.54 | 58 | 7.28 | 1.85 |
| Na | 40.78 | 37 | 3.22 | 0.82 |
| Sr | 40.21 | 101 | 0.63 | 0.16 |
| Te | 39.39 | 62 | 0.18 | 0.05 |

Limits and warnings
The motion is harmonic, so the peaks are symmetric. These values have no error bar of their own.
In S202 48% of the rms force at 600 K isn't harmonic, so its values at that temperature and above are rough.
No separate long-range electric term is added to the phonons, so the splitting of longitudinal from transverse optical modes is missing at Γ and rough near it.
A shell ends at the widest gap in its distances that begins within 1.35 times the shortest. For loose contacts a small change of structure can move that end far, so their counts and means can't be compared between polymorphs. The Te–F contacts stop at 4.586 Å, and the next is at 7.405 Å.

Wall time and hardware
The phonons, the pair distributions and the neutron spectra together, in the learned potential, for S202 (36 atoms in the cell): 43 s on one H100 and 20 CPU cores, both shared with up to five other calculations.
